# A search for the easiest hydrolysis for S1: Dy3Au4F13

Its self-consistent runs, the preliminary ones and those for corrections included. Energies and band edges depend on the cutoff and k-points, and different programs and functionals share no zero
| Program | Functional | Cutoff (eV) | Cell | Å³/atom | k-points | Energy (eV) | Pressure (GPa) | Largest force (eV/Å) |
| --- | --- | --- | --- | --- | --- | --- | --- | --- |
| VASP | r2scan+rvv10 (spin, 4f in the core) | 500 | Dy4Au10F42 | 15.832 | 6 | −857.57085 |  | 0.5461 |
| VASP | r2scan+rvv10 (4f in the core) | 600 | Dy4Au10F42 | 14.365 | 3 | −858.34906 | 0.047 | 0.0253 |
| VASP | r2scan+rvv10 (4f in the core) | 600 | Dy4Au10F42 | 14.401 | 4 | −858.35190 | −0.013 | 0.0081 |
| VASP | r2scan+rvv10 (4f in the core) | 600 | Dy4Au10F42 | 14.401 | 14 | −858.35226 | −0.010 | 0.0073 |
| VASP | r2scan+rvv10 | 600 | O1H2 | 650.000 | 1 | −15.06425 | −0.002 | 0.0013 |
| VASP | r2scan+rvv10 | 600 | O1H2 | 650.000 | 1 | −15.06427 | −0.002 | 0.0012 |
| VASP | r2scan+rvv10 | 600 | F1H1 | 975.000 | 1 | −9.02222 | 0.001 | 0.0003 |
| VASP | r2scan+rvv10 | 600 | F1H1 | 975.000 | 1 | −9.02222 | 0.001 | 0.0004 |
| VASP | r2scan+rvv10 (spin) | 500 | Au2O2F2 | 13.942 | 28 | −119.82639 |  | 0.0743 |
| VASP | r2scan+rvv10 | 600 | Au2O2F2 | 13.752 | 19 | −119.85182 | 0.104 | 0.0252 |
| VASP | r2scan+rvv10 | 600 | Au2O2F2 | 13.752 | 141 | −119.84384 | 0.067 | 0.0312 |
| VASP | r2scan+rvv10 (spin, 4f in the core) | 500 | Dy2Au6F24 | 15.224 | 6 | −491.25813 |  | 0.4106 |
| VASP | r2scan+rvv10 (4f in the core) | 600 | Dy2Au6F24 | 14.813 | 3 | −491.32163 | 0.098 | 0.0298 |
| VASP | r2scan+rvv10 (4f in the core) | 600 | Dy2Au6F24 | 14.813 | 10 | −491.32163 | 0.126 | 0.0306 |
